# A comparison of methods: SrLi2ThO4

The nominal charges in SrLi2ThO4 are Sr +2, Li +1, Th +4 and O -2.

VASP's OUTCAR for polymorph F1, relaxed in r2SCAN+D3(BJ)
  FREE ENERGIE OF THE ION-ELECTRON SYSTEM (eV)
  ---------------------------------------------------
  free  energy   TOTEN  =      -302.02385443 eV
  energy  without entropy=     -302.02385443  energy(sigma->0) =     -302.02385443
 Edisp (eV)   -2.17330
  in kB      -1.01813    -1.11881    -0.98018     0.02973     0.04637     0.01087
  external pressure =       -1.04 kB  Pullay stress =        0.00 kB
 VOLUME and BASIS-vectors are now :
 -----------------------------------------------------------------------------
  energy-cutoff  :      600.00
  volume of cell :      204.56
      direct lattice vectors                 reciprocal lattice vectors
     5.796123088  0.000514480  0.000342816     0.172525776  0.035633232  0.003012326
    -1.178854206  5.707653123  0.000202866    -0.000016237  0.175199593  0.011598966
    -0.023411783 -0.409358258  6.183225437    -0.000009565 -0.000007724  0.161727342
  length of vectors
     5.796123121  5.828121606  6.196805556     0.176192919  0.175583125  0.161727342

VASP's OUTCAR for polymorph F1, relaxed in r2SCAN+D4
  FREE ENERGIE OF THE ION-ELECTRON SYSTEM (eV)
  ---------------------------------------------------
  free  energy   TOTEN  =      -300.93015090 eV
  energy  without entropy=     -300.93015090  energy(sigma->0) =     -300.93015090
  Edisp (eV):   -1.06400
  in kB      -1.12232    -0.73858    -1.08034     0.21765    -0.13883    -0.09211
  external pressure =       -0.98 kB  Pullay stress =        0.00 kB
 VOLUME and BASIS-vectors are now :
 -----------------------------------------------------------------------------
  energy-cutoff  :      600.00
  volume of cell :      206.49
      direct lattice vectors                 reciprocal lattice vectors
     5.809030317  0.002264502 -0.003571929     0.172133942  0.035405848  0.003209869
    -1.179757627  5.736864281 -0.013151135    -0.000060574  0.174326321  0.012006856
    -0.027763277 -0.426816571  6.196766261     0.000099093  0.000390374  0.161401823
  length of vectors
     5.809031857  5.856928614  6.211509903     0.175766810  0.174739332  0.161402325

VASP's OUTCAR for polymorph F1, relaxed in r2SCAN+rVV10
  FREE ENERGIE OF THE ION-ELECTRON SYSTEM (eV)
  ---------------------------------------------------
  free  energy   TOTEN  =      -297.20528642 eV
  energy  without entropy=     -297.20528642  energy(sigma->0) =     -297.20528642
  in kB      -1.33386    -1.05583    -0.88806    -0.28369     0.04864     0.07809
  external pressure =       -1.09 kB  Pullay stress =        0.00 kB
 VOLUME and BASIS-vectors are now :
 -----------------------------------------------------------------------------
  energy-cutoff  :      600.00
  volume of cell :      205.77
      direct lattice vectors                 reciprocal lattice vectors
     5.808655657  0.000572514  0.015929710     0.172142688  0.035561897  0.003894600
    -1.182653001  5.718051815  0.061700583    -0.000054438  0.174727044  0.013570802
    -0.040720254 -0.480754429  6.189655135    -0.000442484 -0.001833261  0.161414588
  length of vectors
     5.808677528  5.839399939  6.208430853     0.175820709  0.175253273  0.161425605

VASP's OUTCAR for polymorph S2, relaxed in r2SCAN+D3(BJ)
  FREE ENERGIE OF THE ION-ELECTRON SYSTEM (eV)
  ---------------------------------------------------
  free  energy   TOTEN  =      -602.73865022 eV
  energy  without entropy=     -602.73865022  energy(sigma->0) =     -602.73865022
 Edisp (eV)   -3.88225
  in kB      -1.24815    -1.35586    -1.35935     0.03665    -0.00451    -0.01636
  external pressure =       -1.32 kB  Pullay stress =        0.00 kB
 VOLUME and BASIS-vectors are now :
 -----------------------------------------------------------------------------
  energy-cutoff  :      600.00
  volume of cell :      458.42
      direct lattice vectors                 reciprocal lattice vectors
     5.370051766 -0.001017431  0.000073936     0.186219045  0.005823208  0.000155694
    -0.225656727  7.216240078 -0.000540852     0.000026244  0.138577202  0.000810075
    -0.007728223 -0.069151274 11.829752982    -0.000001163  0.000006299  0.084532655
  length of vectors
     5.370051863  7.219767456 11.829957617     0.186310136  0.138579572  0.084532655

VASP's OUTCAR for polymorph S2, relaxed in r2SCAN+D4
  FREE ENERGIE OF THE ION-ELECTRON SYSTEM (eV)
  ---------------------------------------------------
  free  energy   TOTEN  =      -600.81823346 eV
  energy  without entropy=     -600.81823346  energy(sigma->0) =     -600.81823346
  Edisp (eV):   -1.93830
  in kB      -1.20630    -1.43593    -1.30568    -0.00431    -0.03188    -0.01698
  external pressure =       -1.32 kB  Pullay stress =        0.00 kB
 VOLUME and BASIS-vectors are now :
 -----------------------------------------------------------------------------
  energy-cutoff  :      600.00
  volume of cell :      462.09
      direct lattice vectors                 reciprocal lattice vectors
     5.388497544 -0.007451148  0.000087973     0.185588816  0.006024982  0.000152875
    -0.235073548  7.240968111  0.002074394     0.000190963  0.138109062  0.000759152
    -0.007642681 -0.065089882 11.843424329    -0.000001412 -0.000024235  0.084434905
  length of vectors
     5.388502696  7.244783162 11.843605656     0.185686651  0.138111281  0.084434909

VASP's OUTCAR for polymorph S2, relaxed in r2SCAN+rVV10
  FREE ENERGIE OF THE ION-ELECTRON SYSTEM (eV)
  ---------------------------------------------------
  free  energy   TOTEN  =      -593.16843219 eV
  energy  without entropy=     -593.16843219  energy(sigma->0) =     -593.16843219
  in kB      -1.40891    -1.70089    -1.44567    -0.06056    -0.00368    -0.02516
  external pressure =       -1.52 kB  Pullay stress =        0.00 kB
 VOLUME and BASIS-vectors are now :
 -----------------------------------------------------------------------------
  energy-cutoff  :      600.00
  volume of cell :      461.11
      direct lattice vectors                 reciprocal lattice vectors
     5.382212688  0.010942653 -0.000832008     0.185784702  0.006152144  0.000122837
    -0.239504718  7.232802563 -0.007562769    -0.000280978  0.138250372  0.000653571
    -0.005976622 -0.056005449 11.844297184     0.000012871  0.000088707  0.084429243
  length of vectors
     5.382223876  7.236770870 11.844431101     0.185886577  0.138252203  0.084429291

VASP's OUTCAR for SrO, relaxed in r2SCAN+D3(BJ)
  FREE ENERGIE OF THE ION-ELECTRON SYSTEM (eV)
  ---------------------------------------------------
  free  energy   TOTEN  =       -32.03846741 eV
  energy  without entropy=      -32.03846741  energy(sigma->0) =      -32.03846741
 Edisp (eV)   -0.23559
  in kB      -1.06974    -1.06974    -1.06974     0.00000     0.00000     0.00000
  external pressure =       -1.07 kB  Pullay stress =        0.00 kB
 VOLUME and BASIS-vectors are now :
 -----------------------------------------------------------------------------
  energy-cutoff  :      600.00
  volume of cell :       33.93
      direct lattice vectors                 reciprocal lattice vectors
     0.000000000  2.569476509  2.569476509    -0.194592166  0.194592166  0.194592166
     2.569476509  0.000000000  2.569476509     0.194592166 -0.194592166  0.194592166
     2.569476509  2.569476509  0.000000000     0.194592166  0.194592166 -0.194592166
  length of vectors
     3.633788527  3.633788527  3.633788527     0.337043519  0.337043519  0.337043519

VASP's OUTCAR for SrO, relaxed in r2SCAN+D4
  FREE ENERGIE OF THE ION-ELECTRON SYSTEM (eV)
  ---------------------------------------------------
  free  energy   TOTEN  =       -31.92850539 eV
  energy  without entropy=      -31.92850539  energy(sigma->0) =      -31.92850539
  Edisp (eV):   -0.12463
  in kB      -1.00470    -1.00470    -1.00470    -0.00000    -0.00000    -0.00000
  external pressure =       -1.00 kB  Pullay stress =        0.00 kB
 VOLUME and BASIS-vectors are now :
 -----------------------------------------------------------------------------
  energy-cutoff  :      600.00
  volume of cell :       34.11
      direct lattice vectors                 reciprocal lattice vectors
    -0.000000000  2.574003317  2.574003317    -0.194249944  0.194249944  0.194249944
     2.574003317 -0.000000000  2.574003317     0.194249944 -0.194249944  0.194249944
     2.574003317  2.574003317  0.000000000     0.194249944  0.194249944 -0.194249944
  length of vectors
     3.640190401  3.640190401  3.640190401     0.336450772  0.336450772  0.336450772

VASP's OUTCAR for SrO, relaxed in r2SCAN+rVV10
  FREE ENERGIE OF THE ION-ELECTRON SYSTEM (eV)
  ---------------------------------------------------
  free  energy   TOTEN  =       -31.40426513 eV
  energy  without entropy=      -31.40426513  energy(sigma->0) =      -31.40426513
  in kB       1.45608     1.45608     1.45608    -0.00000    -0.00000    -0.00000
  external pressure =        1.46 kB  Pullay stress =        0.00 kB
 VOLUME and BASIS-vectors are now :
 -----------------------------------------------------------------------------
  energy-cutoff  :      600.00
  volume of cell :       33.90
      direct lattice vectors                 reciprocal lattice vectors
    -0.000000000  2.568848282  2.568848282    -0.194639755  0.194639755  0.194639755
     2.568848282 -0.000000000  2.568848282     0.194639755 -0.194639755  0.194639755
     2.568848282  2.568848282 -0.000000000     0.194639755  0.194639755 -0.194639755
  length of vectors
     3.632900081  3.632900081  3.632900081     0.337125945  0.337125945  0.337125945

VASP's OUTCAR for ThO2, relaxed in r2SCAN+D3(BJ)
  FREE ENERGIE OF THE ION-ELECTRON SYSTEM (eV)
  ---------------------------------------------------
  free  energy   TOTEN  =       -98.62321673 eV
  energy  without entropy=      -98.62321673  energy(sigma->0) =      -98.62321673
 Edisp (eV)   -0.50659
  in kB      -1.03348    -1.03348    -1.03348     0.00000     0.00000     0.00000
  external pressure =       -1.03 kB  Pullay stress =        0.00 kB
 VOLUME and BASIS-vectors are now :
 -----------------------------------------------------------------------------
  energy-cutoff  :      600.00
  volume of cell :       43.56
      direct lattice vectors                 reciprocal lattice vectors
     0.000000000  2.792722682  2.792722682    -0.179036753  0.179036753  0.179036753
     2.792722682  0.000000000  2.792722682     0.179036753 -0.179036753  0.179036753
     2.792722682  2.792722682  0.000000000     0.179036753  0.179036753 -0.179036753
  length of vectors
     3.949506293  3.949506293  3.949506293     0.310100752  0.310100752  0.310100752

VASP's OUTCAR for ThO2, relaxed in r2SCAN+D4
  FREE ENERGIE OF THE ION-ELECTRON SYSTEM (eV)
  ---------------------------------------------------
  free  energy   TOTEN  =       -98.44751890 eV
  energy  without entropy=      -98.44751890  energy(sigma->0) =      -98.44751890
  Edisp (eV):   -0.32923
  in kB      -1.44993    -1.44993    -1.44993    -0.00000     0.00000    -0.00000
  external pressure =       -1.45 kB  Pullay stress =        0.00 kB
 VOLUME and BASIS-vectors are now :
 -----------------------------------------------------------------------------
  energy-cutoff  :      600.00
  volume of cell :       43.73
      direct lattice vectors                 reciprocal lattice vectors
     0.000000000  2.796301623  2.796301623    -0.178807606  0.178807606  0.178807606
     2.796301623  0.000000000  2.796301623     0.178807606 -0.178807606  0.178807606
     2.796301623  2.796301623  0.000000000     0.178807606  0.178807606 -0.178807606
  length of vectors
     3.954567680  3.954567680  3.954567680     0.309703859  0.309703859  0.309703859

VASP's OUTCAR for ThO2, relaxed in r2SCAN+rVV10
  FREE ENERGIE OF THE ION-ELECTRON SYSTEM (eV)
  ---------------------------------------------------
  free  energy   TOTEN  =       -97.57019906 eV
  energy  without entropy=      -97.57019906  energy(sigma->0) =      -97.57019906
  in kB       1.21474     1.21474     1.21474    -0.00000    -0.00000     0.00000
  external pressure =        1.21 kB  Pullay stress =        0.00 kB
 VOLUME and BASIS-vectors are now :
 -----------------------------------------------------------------------------
  energy-cutoff  :      600.00
  volume of cell :       43.66
      direct lattice vectors                 reciprocal lattice vectors
    -0.000000000  2.794782732  2.794782732    -0.178904784  0.178904784  0.178904784
     2.794782732  0.000000000  2.794782732     0.178904784 -0.178904784  0.178904784
     2.794782732  2.794782732  0.000000000     0.178904784  0.178904784 -0.178904784
  length of vectors
     3.952419643  3.952419643  3.952419643     0.309872175  0.309872175  0.309872175

VASP's OUTCAR for Li2O, relaxed in r2SCAN+D3(BJ)
  FREE ENERGIE OF THE ION-ELECTRON SYSTEM (eV)
  ---------------------------------------------------
  free  energy   TOTEN  =       -20.65590659 eV
  energy  without entropy=      -20.65590659  energy(sigma->0) =      -20.65590659
 Edisp (eV)   -0.39459
  in kB      -1.88207    -1.88207    -1.88207    -0.00000    -0.00000     0.00000
  external pressure =       -1.88 kB  Pullay stress =        0.00 kB
 VOLUME and BASIS-vectors are now :
 -----------------------------------------------------------------------------
  energy-cutoff  :      600.00
  volume of cell :       23.34
      direct lattice vectors                 reciprocal lattice vectors
    -0.000000000  2.268357969  2.268357969    -0.220423763  0.220423763  0.220423763
     2.268357969  0.000000000  2.268357969     0.220423763 -0.220423763  0.220423763
     2.268357969  2.268357969  0.000000000     0.220423763  0.220423763 -0.220423763
  length of vectors
     3.207942605  3.207942605  3.207942605     0.381785157  0.381785157  0.381785157

VASP's OUTCAR for Li2O, relaxed in r2SCAN+D4
  FREE ENERGIE OF THE ION-ELECTRON SYSTEM (eV)
  ---------------------------------------------------
  free  energy   TOTEN  =       -20.36441354 eV
  energy  without entropy=      -20.36441354  energy(sigma->0) =      -20.36441354
  Edisp (eV):   -0.09784
  in kB      -1.62411    -1.62411    -1.62411     0.00000    -0.00000     0.00000
  external pressure =       -1.62 kB  Pullay stress =        0.00 kB
 VOLUME and BASIS-vectors are now :
 -----------------------------------------------------------------------------
  energy-cutoff  :      600.00
  volume of cell :       23.88
      direct lattice vectors                 reciprocal lattice vectors
    -0.000000000  2.285715480  2.285715480    -0.218749886  0.218749886  0.218749886
     2.285715480  0.000000000  2.285715480     0.218749886 -0.218749886  0.218749886
     2.285715480  2.285715480  0.000000000     0.218749886  0.218749886 -0.218749886
  length of vectors
     3.232489832  3.232489832  3.232489832     0.378885916  0.378885916  0.378885916

VASP's OUTCAR for Li2O, relaxed in r2SCAN+rVV10
  FREE ENERGIE OF THE ION-ELECTRON SYSTEM (eV)
  ---------------------------------------------------
  free  energy   TOTEN  =       -19.90818312 eV
  energy  without entropy=      -19.90818312  energy(sigma->0) =      -19.90818312
  in kB      -1.99191    -1.99191    -1.99191     0.00000     0.00000     0.00000
  external pressure =       -1.99 kB  Pullay stress =        0.00 kB
 VOLUME and BASIS-vectors are now :
 -----------------------------------------------------------------------------
  energy-cutoff  :      600.00
  volume of cell :       23.91
      direct lattice vectors                 reciprocal lattice vectors
     0.000000000  2.286668208  2.286668208    -0.218658745  0.218658745  0.218658745
     2.286668208 -0.000000000  2.286668208     0.218658745 -0.218658745  0.218658745
     2.286668208  2.286668208 -0.000000000     0.218658745  0.218658745 -0.218658745
  length of vectors
     3.233837193  3.233837193  3.233837193     0.378728055  0.378728055  0.378728055
